# Molecular dynamics: survival, melting and thermal motion: In2Ni3Si3, polymorph S5

The nominal charges in In2Ni3Si3 are In +3, Ni +2 and Si -4.

Heating polymorph S5 at 20 K/ps and zero pressure in the learned potential (384 atoms, classical nuclei, and no surface, so a crystal superheats); ± is the standard error over runs, or half the step between readings if larger; sliding layers or chains would also count as lost order and as flow
run   mean order stays under 0.25 (K)  all atoms flow (K)  run ended (K)
1     1194                             1552                1711, flowing
2     1114                             1592                1751, flowing
3     1552                             1552                1711, flowing
mean  1287 ± 135                       1565 ± 20

A slab of the crystal beside its melt
no result: The crystal was to be compared with its melt at 1070 K, but by itself it had lost most of its order at 650 K, so those runs are set aside.

Fixed temperatures, 50 ps each; ± is from five blocks; the enthalpy is from the crystal at rest; order is 1 at rest, and falls to 0 in a liquid but also where whole layers slide or groups turn; moves are over the last 40 ps, after settling; relaxed is the last frame at 0 K against the start
T set (K)  found (K)  enthalpy (meV/atom)  V (Å³/atom)     mean order  elements' order  atoms beyond 2 Å, 6 Å (%)  relaxed (meV/atom)
300        297        78.3 ± 0.9           15.237 ± 0.007  0.97        0.96 to 0.98     0, 0                       0.0
425        431        114.7 ± 1.1          15.365 ± 0.010  0.95        0.93 to 0.96     0, 0                       0.0
550        553        148.7 ± 1.1          15.502 ± 0.028  0.92        0.90 to 0.94     0, 0                       0.0
650        639        177.7 ± 1.3          15.849 ± 0.016  0.18        0.15 to 0.22     0, 0                       3.4
775        771        213.8 ± 1.5          15.870 ± 0.034  0.36        0.31 to 0.43     0, 0                       1.4

The runs that lost their order. Lost order needn't be melting: an element whose atoms stay, or that keeps a reflection well above chance (2/√atoms), is still ordered, as when groups turn or layers or chains slide. Its size is the Bragg amplitude per atom, at most 1, over three frames from the last fifth of the run, and only reflections over chance or 0.5 at rest are searched. Indices refer to the smallest cell (a, b, c = 3.77, 4.77, 13.46 Å; α, β, γ = 92°, 98°, 90°), whose axes needn't be the conventional cell's
T (K)  element  atoms  beyond 2 Å  beyond 6 Å  its strongest reflection  at rest  at the end  chance can give
650    Si       144    0           0           2 0 -1                    1.00     0.88        0.17
650    Ni       144    0           0           2 0 -1                    1.00     0.88        0.17
650    In       96     0           0           0 2 0                     0.27     0.76        0.20

Straight lines through the runs set at 300, 425 and 550 K, against the temperatures found
volume expansion (10⁻⁶/K)  67 ± 7
heat capacity (k/atom)     3.19 ± 0.07

Motion with no defects put in: the thermal factor B at 300 K, which is 8π² times an atom's variance along one direction, among those that kept to one site; and the moves from start to end of 40 ps at 775 K; D is an upper limit where under two atoms went 6 Å; at 775 K a fifth or more of every element lay over 0.7 Å from any starting site of that element once the last frame was relaxed
element  B (Å²)       atoms in B  atoms beyond 2 Å  beyond 6 Å  D (cm²/s)
Si       0.53 ± 0.01  144         0 of 144          0           not given
Ni       0.66 ± 0.01  144         0 of 144          0           not given
In       1.19 ± 0.03  96          0 of 96           0           not given

Wall time and hardware
Molecular dynamics (heating, beside the melt, fixed temperatures) in the learned potential, 384 to 1152 atoms, 313256 configurations: 2489 s on one NVIDIA H100 shared with up to 1 other run
